# Phonons of PdO in DFT: Fe5Pd4O2F14

Calculated with VASP (r²SCAN+rVV10) and phonopy.

## The displacements

| Run | Atom | Displacement (Å) | Energy above the undisplaced cell (meV) | Restoring force over displacement (eV/Å²) | Electronic steps |
| --- | --- | --- | --- | --- | --- |
| 1 | O 1 | 0.0120 0.0120 0.0106 | 3.34 | 16.187 | 13 |
| 2 | Pd 33 | 0.0120 0.0120 0.0106 | 4.16 | 20.413 | 14 |
| 3 | O 1 | −0.0120 −0.0120 −0.0106 | 3.28 | 16.115 | 14 |
| 4 | Pd 33 | −0.0120 −0.0120 −0.0106 | 4.20 | 20.498 | 13 |

## The run that the report quotes

```
DAV:   7    -0.898422236874E+03    0.38934E-03   -0.98668E-03 35130   0.695E-01    0.258E-01
DAV:   8    -0.898422274558E+03   -0.37683E-04   -0.18690E-03 35325   0.292E-01    0.145E-01
DAV:   9    -0.898422323015E+03   -0.48457E-04   -0.50021E-04 36345   0.136E-01    0.505E-02
DAV:  10    -0.898422308734E+03    0.14281E-04   -0.12059E-04 37905   0.817E-02    0.207E-02
DAV:  11    -0.898422319431E+03   -0.10697E-04   -0.34298E-05 34665   0.387E-02    0.167E-02
DAV:  12    -0.898422326674E+03   -0.72427E-05   -0.61308E-06 15720   0.234E-02    0.936E-03
DAV:  13    -0.898422327835E+03   -0.11609E-05   -0.16550E-06 13305   0.817E-03
   1 F= -.89842233E+03 E0= -.89839364E+03  d E =-.573845E-01
```

```
  FREE ENERGIE OF THE ION-ELECTRON SYSTEM (eV)
  ---------------------------------------------------
  free  energy   TOTEN  =      -898.42232783 eV

  energy  without entropy=     -898.36494334  energy(sigma->0) =     -898.39363559
 POSITION                                       TOTAL-FORCE (eV/Angst)
 -----------------------------------------------------------------------------------
      6.08092      6.08092     -1.33882        -0.042669     -0.026949     -0.017165
      9.12138      6.08092     -1.33882        -0.103389     -0.027543     -0.088520
     12.16184      6.08092     -1.33882         0.001777      0.000040     -0.001634
      9.12138      0.00000     -6.69411         0.003622      0.000031     -0.001536
     12.16184      3.04046     -6.69411         0.000885     -0.002494      0.000455
      9.12138      9.12138     -1.33882        -0.001638     -0.003088      0.001859
     12.16184      9.12138     -1.33882         0.000989      0.000273      0.001407
      9.12138      3.04046     -6.69411        -0.003088     -0.002560      0.001658
      6.08092      0.00000     -1.33882        -0.000023     -0.000366     -0.001691
      9.12138      0.00000     -1.33882        -0.000192     -0.000330     -0.000231
      6.08092      6.08092      4.01647        -0.000906     -0.000766     -0.002587
      3.04046      0.00000     -1.33882        -0.000395     -0.000733     -0.000351
      6.08092      3.04046     -1.33882        -0.000701     -0.001737      0.000381
      9.12138      3.04046     -1.33882        -0.000135     -0.000989      0.001819
     12.16184      3.04046     -1.33882        -0.002336     -0.001971      0.001136
      3.04046      3.04046     -1.33882         0.000240      0.000804      0.001404
      6.08092      6.08092     -4.01647        -0.113783     -0.025479     -0.095643
      9.12138      6.08092     -4.01647        -0.040905     -0.025994     -0.017291
     12.16184      6.08092     -4.01647         0.004323      0.000706      0.000324
     15.20230      6.08092     -4.01647         0.002366      0.000634      0.000445
      6.08092     -3.04046     -4.01647         0.000555     -0.000314      0.001395
      3.04046      3.04046      1.33882        -0.000023     -0.001102     -0.000094
      6.08092      3.04046      1.33882         0.001014      0.001338      0.001027
      9.12138      3.04046      1.33882        -0.001795     -0.001504      0.000790
      6.08092      0.00000     -4.01647         0.000488      0.000283      0.001827
      9.12138      0.00000     -4.01647         0.000564      0.000221      0.000254
      6.08092      6.08092      1.33882         0.000424     -0.000089      0.001616
      9.12138      6.08092      1.33882        -0.000360     -0.000017     -0.000401
      6.08092      3.04046     -4.01647        -0.001262     -0.002678      0.001659
      9.12138      3.04046     -4.01647         0.001560     -0.001811      0.000100
     12.16184      3.04046     -4.01647        -0.002176     -0.001881      0.001467
      9.12138      9.12138      1.33882         0.001517      0.000977      0.001280
      7.58915      6.06892     -2.68822         0.355232      0.105836      0.252016
     10.64161      6.08092     -2.67765        -0.042310     -0.000722      0.008392
     13.68207      6.08092     -2.67765        -0.001175      0.000288     -0.000774
     10.64161      0.00000     -8.03294        -0.042519     -0.000199      0.007766
      7.60115     -3.04046     -2.67765         0.001527     -0.003713     -0.000961
      4.56069      3.04046      2.67765        -0.002957     -0.000991     -0.001252
      7.60115      3.04046      2.67765         0.001102     -0.001100     -0.001367
      4.56069     -3.04046     -2.67765        -0.000755      0.000920     -0.000926
      7.60115     -0.00000     -2.67765         0.002430      0.000395      0.000031
     10.64161      0.00000     -2.67765        -0.002983      0.000712     -0.000474
      7.60115      6.08092      2.67765         0.002981     -0.000073     -0.001395
      4.56069      0.00000     -2.67765        -0.002708      0.000532     -0.000603
      7.60115      3.04046     -2.67765         0.001634     -0.004514      0.001215
     10.64161      3.04046     -2.67765        -0.001007      0.000954      0.000823
     13.68207      3.04046     -2.67765         0.001046     -0.000941     -0.000079
      4.56069      3.04046     -2.67765        -0.002737     -0.001129      0.000348
      6.08092     -4.56069     -5.35529         0.006638      0.010675     -0.008182
      3.04046      1.52023      0.00000         0.000199     -0.001095     -0.001902
      6.08092      1.52023      0.00000         0.000961     -0.001590      0.000805
      9.12138      1.52023      0.00000        -0.000491      0.000517     -0.000617
      6.08092     -1.52023     -5.35529        -0.000372      0.002425     -0.000294
      9.12138     -1.52023     -5.35529         0.000304      0.000493      0.001256
      6.08092      4.56069      0.00000         0.000398      0.001265     -0.002145
      9.12138      4.56069      0.00000         0.006706      0.012813     -0.008716
      6.08092      1.52023     -5.35529         0.000166     -0.003099     -0.000706
      9.12138      1.52023     -5.35529         0.000115     -0.001124      0.000085
     12.16184      1.52023     -5.35529         0.010146      0.004923     -0.006319
      9.12138      7.60115      0.00000        -0.003262     -0.007045     -0.011982
      6.08092      4.56069     -5.35529        -0.003422     -0.002730     -0.012227
      9.12138      4.56069     -5.35529         0.010333      0.008720     -0.006194
     12.16184      4.56069     -5.35529         0.000336      0.002858      0.000109
     15.20230      4.56069     -5.35529        -0.000104      0.000825     -0.000888
 -----------------------------------------------------------------------------------
    total drift:                               -0.000453     -0.000869     -0.001171
```

## Frequencies at the wave vectors that the supercell holds, in THz

(0.500, 0.000, 0.000): 1.97 4.31 4.36 4.73 5.56 8.53 13.91 15.05 15.93 16.59 17.62 18.80

(0.250, 0.000, 0.500): 2.80 3.29 3.85 4.13 6.08 6.90 14.23 15.56 15.76 16.80 17.79 19.01

(0.250, −0.250, 0.000): 3.11 3.33 4.34 5.40 6.72 7.14 14.65 14.66 16.41 16.85 17.15 18.81

(0.500, 0.500, 0.000): 3.80 5.51 6.35 6.35 7.64 9.30 14.59 14.81 14.81 16.30 16.30 19.44

(0.250, 0.500, −0.500): 3.98 4.54 5.22 6.03 6.29 8.59 13.70 15.19 15.56 16.88 17.52 18.21
